# A search for the first reaction for S1: K3CrB2O6

Its self-consistent runs, the preliminary ones and those for corrections included. Energies and band edges depend on the cutoff and k-points, and different programs and functionals share no zero
| Program | Functional | Cutoff (eV) | Cell | Å³/atom | k-points | Energy (eV) | Pressure (GPa) | Largest force (eV/Å) |
| --- | --- | --- | --- | --- | --- | --- | --- | --- |
| VASP | r2scan+rvv10 (spin) | 500 | K6B6O12 | 14.205 | 6 | −221.92091 |  | 0.1234 |
| VASP | r2scan+rvv10 | 600 | K6B6O12 | 13.740 | 6 | −221.97151 | 0.033 | 0.0063 |
| VASP | r2scan+rvv10 | 600 | K6B6O12 | 13.740 | 14 | −221.97269 | 0.030 | 0.0065 |
| VASP | r2scan+rvv10 (spin) | 500 | K2Cr2O4 | 12.026 | 14 | −90.05021 |  | 0.0015 |
| VASP | r2scan+rvv10 (spin) | 600 | K2Cr2O4 | 11.861 | 10 | −90.08221 | −0.075 | 0.0049 |
| VASP | r2scan+rvv10 | 500 | K2Cr2O4 | 11.861 | 14 | −85.34917 |  | 0.1841 |
| VASP | r2scan+rvv10 (spin) | 500 | K2Cr2O4 | 11.861 | 14 | −90.05726 |  | 0.0080 |
| VASP | r2scan+rvv10 (spin) | 500 | K2Cr2O4 | 11.861 | 14 | −90.05810 |  | 0.0057 |
| VASP | r2scan+rvv10 (spin) | 500 | K4Cr4O8 | 11.861 | 16 | −180.15226 |  | 0.1152 |
| VASP | r2scan+rvv10 (spin) | 500 | K4Cr4O8 | 11.861 | 16 | −180.15258 |  | 0.1160 |
| VASP | r2scan+rvv10 (spin) | 600 | K4Cr4O8 | 11.800 | 8 | −180.22134 | −0.050 | 0.0036 |
| VASP | r2scan+rvv10 | 600 | C1O2 | 650.000 | 1 | −25.19197 | −0.000 | 0.0070 |
| VASP | r2scan+rvv10 | 600 | C1O2 | 650.000 | 1 | −25.19196 | −0.000 | 0.0071 |
| VASP | r2scan+rvv10 (spin) | 500 | C4O8 | 17.268 | 4 | −101.83379 |  | 0.3835 |
| VASP | r2scan+rvv10 | 600 | C4O8 | 13.412 | 4 | −102.13508 | −0.073 | 0.0234 |
| VASP | r2scan+rvv10 | 600 | C4O8 | 13.446 | 4 | −102.13466 | −0.009 | 0.0006 |
| VASP | r2scan+rvv10 | 600 | C4O8 | 13.446 | 15 | −102.13500 | −0.185 | 0.0004 |
| VASP | r2scan+rvv10 (spin) | 500 | C4O8 | 14.733 | 6 | −102.00402 |  | 0.3249 |
| VASP | r2scan+rvv10 | 600 | C4O8 | 13.441 | 4 | −102.13432 | −0.039 | 0.0099 |
| VASP | r2scan+rvv10 | 600 | C4O8 | 13.441 | 15 | −102.13514 | −0.208 | 0.0097 |
| VASP | r2scan+rvv10 (spin) | 500 | C2O4 | 14.759 | 18 | −50.96311 |  | 0.3321 |
| VASP | r2scan+rvv10 | 600 | C2O4 | 13.429 | 15 | −51.01568 | −0.078 | 0.0307 |
| VASP | r2scan+rvv10 | 600 | C2O4 | 13.429 | 60 | −51.01582 | −0.233 | 0.0301 |
| VASP | r2scan+rvv10 (spin) | 500 | Cr4O6 | 9.773 | 13 | −125.14555 |  | 0.0436 |
| VASP | r2scan+rvv10 (spin) | 600 | Cr4O6 | 9.686 | 10 | −125.20748 | 0.102 | 0.0005 |
| VASP | r2scan+rvv10 | 500 | Cr4O6 | 9.686 | 13 | −117.00098 |  | 1.2994 |
| VASP | r2scan+rvv10 (spin) | 500 | Cr4O6 | 9.686 | 13 | −125.14691 |  | 0.0029 |
| VASP | r2scan+rvv10 (spin) | 500 | Cr4O6 | 9.686 | 13 | −125.13954 |  | 0.4577 |
| VASP | r2scan+rvv10 (spin) | 500 | Cr4O6 | 9.686 | 13 | −125.25606 |  | 0.2017 |
| VASP | r2scan+rvv10 (spin) | 500 | Cr4O6 | 9.686 | 13 | −125.39213 |  | 0.3998 |
| VASP | r2scan+rvv10 (spin) | 500 | Cr8O12 | 9.686 | 16 | −250.62409 |  | 0.5019 |
| VASP | r2scan+rvv10 (spin) | 600 | Cr4O6 | 9.569 | 10 | −125.51719 | 0.011 | 0.0075 |
| VASP | r2scan+rvv10 (spin) | 600 | Cr8O12 | 9.587 | 8 | −250.88161 | 0.010 | 0.0080 |
| VASP | r2scan+rvv10 (spin) | 500 | K8B16O28 | 12.033 | 7 | −478.45802 |  | 0.1238 |
| VASP | r2scan+rvv10 | 600 | K8B16O28 | 11.662 | 4 | −478.59087 | −0.050 | 0.0330 |
| VASP | r2scan+rvv10 | 600 | K8B16O28 | 11.662 | 22 | −478.59110 | −0.076 | 0.0326 |
| VASP | r2scan+rvv10 (spin) | 500 | K8C4O12 | 15.698 | 9 | −220.69154 |  | 0.1273 |
| VASP | r2scan+rvv10 | 600 | K8C4O12 | 14.992 | 6 | −220.81850 | 0.070 | 0.0167 |
| VASP | r2scan+rvv10 | 600 | K8C4O12 | 14.992 | 24 | −220.81912 | −0.020 | 0.0177 |
